# The study of a defect for S1: Nb5Ag3Cl28

Its self-consistent runs, the preliminary ones and those for corrections included. Energies and band edges depend on the cutoff and k-points, and different programs and functionals share no zero. A gap that is reported also takes in k-points off these meshes
| Program | Functional | Cutoff (eV) | Cell | Å³/atom | k-points | Energy (eV) | Band edges on its mesh (eV) | Pressure (GPa) | Largest force (eV/Å) |
| --- | --- | --- | --- | --- | --- | --- | --- | --- | --- |
| Our DFT code | r2scan+rvv10 | 500 | Ag3Nb5Cl28 | 25.504 | 7 | −75986.77724 | 3.2308 4.8816 | −0.051 | 0.0404 |
| Our DFT code | r2scan+rvv10 | 500 | Ag3Nb5Cl28 | 25.455 | 7 | −75986.78264 | 3.2548 4.8846 | 0.000 | 0.0016 |
| Our DFT code | r2scan+rvv10 | 500 | Ag3Nb5Cl28 | 25.455 | 26 | −75986.78270 | 3.2458 4.8730 | 0.001 | 0.0017 |
| Our DFT code | r2scan (the frozen core as stored) | 500 | Ag3Nb5Cl28 | 25.455 | 7 | −76017.54216 | 3.2558 4.8876 | 0.786 | 0.0456 |
| Our DFT code | r2scan (the frozen core as stored) | 500 | Ag3Nb5Cl28 | 25.455 | 26 | −76017.54222 | 3.2469 4.8767 | 0.786 | 0.0456 |
| Our DFT code | r2scan (the frozen core as stored) | 500 | Ag3Nb5Cl28 | 25.455 | 26 | −76017.54222 | 3.2469 4.8767 |  |  |
| Our DFT code | hse06 (the frozen core as stored) | 500 | Ag3Nb5Cl28 | 25.455 | 4 | −75838.42036 | 2.6458 5.1730 |  |  |
| Our DFT code | r2scan (the frozen core as stored) | 500 | Ag3Nb5Cl28 | 25.455 | 14 | −76017.54222 | 3.2573 4.8767 | 0.786 | 0.0456 |
| VASP | r2scan | 330 | Ag3Nb5Cl28 | 25.455 | 14 | −404.07737 |  | 1.418 | 0.2122 |
| VASP | r2scan+rvv10 | 330 | Ag3Nb5Cl28 | 25.455 | 14 | −396.04170 |  | 0.657 | 0.2522 |
| Our DFT code | r2scan | 500 | Ag3Nb5Cl28 | 25.455 | 7 | −76017.55813 | 3.2620 4.8941 | 0.821 | 0.0365 |
| Our DFT code | r2scan | 500 | Ag3Nb5Cl28 | 25.455 | 26 | −76017.55818 | 3.2530 4.8831 | 0.821 | 0.0365 |
| Our DFT code | r2scan | 500 | Ag3Nb5Cl28 | 25.455 | 7 | −76017.55813 | 3.2620 4.8941 |  |  |
| Our DFT code | r2scan | 500 | Ag3Nb5Cl28 | 25.455 | 10 | −76017.55812 | 3.2620 4.8832 |  |  |
| VASP | r2scan+rvv10 | 330 | Ag1 | 17.278 | 104 | −21.04334 |  | −2.380 | 0.0000 |
| VASP | r2scan+rvv10 | 330 | Nb1 | 18.044 | 104 | −24.53691 |  | 1.638 | 0.0000 |
| VASP | r2scan+rvv10 | 330 | Ti2 | 17.303 | 120 | −25.39719 |  | −1.131 | 0.0000 |
| Our DFT code | r2scan+rvv10 (spin) | 500 | Ag1Cl1 | 21.444 | 16 | −8686.32911 | 7.6884 9.1034 | −1.592 | 0.0000 |
| Our DFT code | r2scan+rvv10 | 500 | Ag1Cl1 | 20.750 | 10 | −8686.33446 | 8.1043 9.6747 | 0.123 | 0.0000 |
| Our DFT code | r2scan+rvv10 | 500 | Ag1Cl1 | 20.750 | 45 | −8686.33622 | 8.2573 9.6741 | 0.096 | 0.0000 |
| Our DFT code | r2scan+rvv10 (spin) | 500 | Nb6Cl30 | 30.411 | 5 | −59912.92967 | 0.4657 2.9924 | −0.778 | 0.1306 |
| Our DFT code | r2scan+rvv10 | 500 | Nb6Cl30 | 25.969 | 5 | −59913.58807 | 2.0011 4.4513 | −0.007 | 0.0087 |
| Our DFT code | r2scan+rvv10 | 500 | Nb6Cl30 | 25.969 | 5 | −59913.58807 | 2.0011 4.4514 | −0.007 | 0.0087 |
| Our DFT code | r2scan+rvv10 | 500 | Nb6Cl30 | 25.969 | 18 | −59913.58890 | 2.0010 4.4514 | −0.008 | 0.0086 |
| Our DFT code | r2scan+rvv10 (spin) | 500 | Ag5Cl6 | 22.174 | 15 | −44515.05994 |  | −1.406 | 0.0871 |
| Our DFT code | r2scan+rvv10 | 500 | Ag5Cl6 | 21.393 | 24 | −44515.06865 |  | 0.059 | 0.0316 |
| Our DFT code | r2scan+rvv10 (spin) | 420 | Ag5Cl6 | 21.393 | 30 | −44515.04355 |  | 0.056 | 0.0263 |
| Our DFT code | r2scan+rvv10 | 420 | Ag5Cl6 | 21.393 | 30 | −44515.04355 |  | 0.055 | 0.0260 |
| Our DFT code | r2scan+rvv10 | 500 | Ag5Cl6 | 21.393 | 129 | −44515.06819 |  | 0.062 | 0.0360 |
| Our DFT code | r2scan+rvv10 (spin) | 420 | Ag5Cl6 | 21.393 | 30 | −44515.01133 |  | 0.144 | 0.0248 |
| Our DFT code | r2scan+rvv10 (spin) | 500 | Ti2Cl8 | 27.936 | 12 | −13688.45351 | 0.4675 3.2857 | −0.759 | 0.0468 |
| Our DFT code | r2scan+rvv10 | 500 | Ti2Cl8 | 24.358 | 9 | −13688.58579 | 1.9447 4.5475 | 0.092 | 0.0185 |
| Our DFT code | r2scan+rvv10 | 500 | Ti2Cl8 | 24.429 | 12 | −13688.58602 | 1.9074 4.5486 | 0.005 | 0.0147 |
| Our DFT code | r2scan+rvv10 | 500 | Ti2Cl8 | 24.429 | 48 | −13688.58603 | 1.9074 4.5186 | 0.005 | 0.0148 |
| Our DFT code | r2scan+rvv10 (spin) | 500 | Ag7Cl8 | 21.965 | 4 | −61887.70099 |  | −1.790 | 0.0098 |
| Our DFT code | r2scan+rvv10 | 500 | Ag7Cl8 | 21.161 | 8 | −61887.73423 |  | −0.019 | 0.0003 |
| Our DFT code | r2scan+rvv10 (spin) | 420 | Ag7Cl8 | 21.161 | 8 | −61887.69752 |  | −0.024 | 0.0000 |
| Our DFT code | r2scan+rvv10 | 420 | Ag7Cl8 | 21.161 | 8 | −61887.69753 |  | −0.025 | 0.0012 |
| Our DFT code | r2scan+rvv10 (spin) | 420 | Ag7Cl8 | 21.161 | 8 | −61887.69752 |  | −0.023 | 0.0000 |
| Our DFT code | r2scan+rvv10 (spin) | 420 | Ag7Cl8 | 21.161 | 13 | −61887.69753 |  | −0.023 | 0.0009 |
| Our DFT code | r2scan+rvv10 (spin) | 420 | Ag7Cl8 | 21.161 | 13 | −61887.69753 |  | −0.022 | 0.0003 |
| Our DFT code | r2scan+rvv10 | 500 | Ag7Cl8 | 21.161 | 20 | −61887.70993 |  | 0.029 | 0.0069 |

Its other runs
| Program | Run | Functional | Cutoff or basis | Atoms | k-mesh | Charge | Energy (eV) | Levels round the gap (eV) |
| --- | --- | --- | --- | --- | --- | --- | --- | --- |
| VASP | supercell | pbesol | 300 eV | 72 | one point |  | −317.06890 | 0.902 0.927 2.223 2.227 |
| VASP | supercell | pbesol | 300 eV | 72 | one point | -1 | −313.73959 | 0.831 0.853 2.110 2.183 |
| VASP | supercell | pbesol | 300 eV | 72 | one point | -1 | −313.57311 | 1.197 1.247 2.105 2.165 |
| VASP | supercell | pbesol | 300 eV | 72 | one point | -1 | −313.75457 | 1.062 1.168 2.150 2.203 |
| VASP | supercell | pbesol | 300 eV | 72 | one point | +1 | −315.84175 | 0.757 0.857 0.918 2.269 |
| VASP | supercell | pbesol | 300 eV | 72 | one point | +1 | −315.84028 | 0.764 0.852 0.912 2.274 |
| VASP | supercell | pbesol | 300 eV | 72 | one point | +1 | −315.73676 | 0.783 0.874 0.914 2.252 |
| VASP | supercell | pbesol | 300 eV | 72 | one point | +1 | −315.89306 | 0.772 0.841 2.246 2.270; 0.751 0.769 0.957 1.111 |
| VASP | supercell | pbesol | 300 eV | 72 | one point |  | −314.93818 | 0.894 0.949 2.228 2.268; 0.799 0.952 1.185 2.229 |
| VASP | supercell | pbesol | 300 eV | 72 | one point |  | −314.93719 | 0.898 0.971 2.220 2.260; 0.804 0.976 1.187 2.220 |
| VASP | supercell | pbesol | 300 eV | 72 | one point |  | −314.93830 | 0.891 0.964 2.227 2.266; 0.801 0.970 1.179 2.227 |
| VASP | supercell | r2scan+rvv10 | 330 eV | 72 | one point |  | −792.11455 | 0.582 0.596 2.177 2.184 |
| VASP | supercell | r2scan+rvv10 | 330 eV | 72 | one point | -1 | −779.64060 | 0.806 0.857 2.100 2.181 |
| VASP | supercell | r2scan+rvv10 | 330 eV | 72 | one point | +1 | −781.06664 | 0.448 0.519 0.571 2.231 |
| VASP | supercell | r2scan+rvv10 | 330 eV | 72 | one point |  | −780.56683 | 0.505 0.626 2.177 2.237; 0.506 0.639 0.958 2.178 |
| VASP | supercell distorted for a carrier | pbesol | 300 eV | 72 | one point | -1 | −313.45770 | 1.115 1.823 2.119 2.186 |
| VASP | supercell distorted for a carrier | pbesol | 300 eV | 72 | one point | -1 | −313.42810 | 1.167 1.766 2.115 2.168 |
| VASP | supercell distorted for a carrier | pbesol | 300 eV | 72 | one point | -1 | −313.44972 | 1.107 1.830 2.118 2.184 |
| VASP | supercell distorted for a carrier | pbesol | 300 eV | 72 | one point | -1 | −313.46642 | 1.148 1.766 2.107 2.165 |
| VASP | supercell distorted for a carrier | pbesol | 300 eV | 72 | one point | -1 | −313.30322 | 1.155 1.453 2.116 2.193 |
| VASP | supercell distorted for a carrier | r2scan+rvv10 | 330 eV | 72 | one point | -1 | −779.28030 | 0.934 1.657 2.041 2.133 |
| VASP | supercell distorted for a carrier | r2scan+rvv10 | 330 eV | 72 | one point | -1 | −779.28780 | 0.929 1.598 2.046 2.110 |
| VASP | supercell | pbesol | 300 eV | 72 | one point | -1 | −313.75752 | 1.048 1.169 2.147 2.206 |
| VASP | supercell | pbesol | 300 eV | 72 | one point | -1 | −313.75076 | 1.063 1.184 2.155 2.202 |
| VASP | supercell | pbesol | 300 eV | 72 | one point |  | −317.06728 | 0.893 0.934 2.229 2.236 |
